# Phonons of PbBr2 in DFT: Ti6Sn2PbBr36

Calculated with VASP (r²SCAN+rVV10) and phonopy.

## The displacements

| Run | Atom | Displacement (Å) | Energy above the undisplaced cell (meV) | Restoring force over displacement (eV/Å²) | Electronic steps |
| --- | --- | --- | --- | --- | --- |
| 1 | Br 1 | 0.0129 0.0153 0.0000 | 0.31 | 2.425 | 11 |
| 2 | Br 1 | −0.0128 0.0000 0.0153 | 1.50 | 3.710 | 11 |
| 3 | Br 17 | 0.0129 0.0153 0.0000 | 0.29 | 3.319 | 11 |
| 4 | Br 17 | −0.0128 0.0000 0.0153 | −0.50 | 3.341 | 11 |
| 5 | Pb 33 | 0.0129 0.0153 0.0000 | 0.43 | 2.617 | 11 |
| 6 | Pb 33 | −0.0128 0.0000 0.0153 | 0.33 | 3.005 | 11 |
| 7 | Br 1 | −0.0129 −0.0153 0.0000 | 0.67 | 2.483 | 11 |
| 8 | Br 1 | 0.0128 0.0000 −0.0153 | 0.03 | 3.911 | 11 |
| 9 | Br 17 | −0.0129 −0.0153 0.0000 | 1.05 | 3.364 | 11 |
| 10 | Br 17 | 0.0128 0.0000 −0.0153 | 1.83 | 3.299 | 11 |
| 11 | Pb 33 | −0.0129 −0.0153 0.0000 | 0.62 | 2.603 | 11 |
| 12 | Pb 33 | 0.0128 0.0000 −0.0153 | 0.84 | 2.838 | 11 |

## The run that the report quotes

```
DAV:   5    -0.135877869673E+04   -0.10227E-02   -0.33487E-03   840   0.238E-01    0.374E-02
DAV:   6    -0.135877872331E+04   -0.26581E-04   -0.17193E-04   896   0.719E-02    0.174E-02
DAV:   7    -0.135877873006E+04   -0.67474E-05   -0.72029E-05   864   0.440E-02    0.517E-03
DAV:   8    -0.135877873939E+04   -0.93311E-05   -0.14197E-05   656   0.169E-02    0.346E-03
DAV:   9    -0.135877874331E+04   -0.39180E-05   -0.82764E-07   368   0.604E-03    0.187E-03
DAV:  10    -0.135877874647E+04   -0.31595E-05   -0.96844E-07   368   0.682E-03    0.546E-04
DAV:  11    -0.135877874711E+04   -0.64174E-06   -0.62275E-07   368   0.605E-03
   1 F= -.13587787E+04 E0= -.13587787E+04  d E =-.154954E-67
```

```
  FREE ENERGIE OF THE ION-ELECTRON SYSTEM (eV)
  ---------------------------------------------------
  free  energy   TOTEN  =     -1358.77874711 eV

  energy  without entropy=    -1358.77874711  energy(sigma->0) =    -1358.77874711
 POSITION                                       TOTAL-FORCE (eV/Angst)
 -----------------------------------------------------------------------------------
     -7.86320      8.28740      6.32681        -0.035088      0.000000      0.023836
     -7.87602      3.55174      6.34216         0.013105      0.000652     -0.037213
      0.13496      8.28740      6.34216         0.014195      0.000000     -0.037157
     -7.87602     13.02307      6.34216         0.013105     -0.000652     -0.037213
     -0.13496      5.91958      3.24080        -0.013272     -0.000095      0.037001
     -8.14595     10.65524      3.24080        -0.015227      0.004001      0.034598
     -0.13496     15.39090      3.24080        -0.015227     -0.004001      0.034598
     -0.13496     10.65524      3.24080        -0.013272      0.000095      0.037001
     -3.87053      8.28740      8.03228         0.013867      0.000000      0.037550
     -3.87053      3.55175      8.03228         0.014050      0.000085      0.037035
    -11.88152      8.28741      8.03228         0.015497     -0.000000      0.036211
     -3.87053     13.02307      8.03228         0.014050     -0.000085      0.037035
     -4.14045      5.91958      1.55068        -0.012280     -0.000843     -0.038301
      3.87053     10.65524      1.55068        -0.013426      0.000669     -0.037353
     -4.14045     15.39090      1.55068        -0.013426     -0.000669     -0.037353
     -4.14045     10.65523      1.55068        -0.012280      0.000843     -0.038301
     -9.14805     15.39090      8.82241         0.029095     -0.000421      0.100933
     -9.14805     10.65524      8.82241         0.033368     -0.007419      0.093387
     -9.14805      5.91958      8.82241         0.033368      0.007419      0.093387
     -1.13706     10.65524      8.82241         0.029095      0.000421      0.100933
     -6.87392      8.28740      0.76055        -0.031159      0.000000     -0.107937
      1.13706     13.02307      0.76055        -0.029490     -0.000283     -0.101156
      1.13706      8.28740      0.76055        -0.029756      0.000000     -0.102691
      1.13706      3.55174      0.76055        -0.029490      0.000283     -0.101156
     -5.14256      5.91958      5.55203         0.035254     -0.006122     -0.101892
     -5.14256      1.18392      5.55203         0.030554     -0.000258     -0.100725
     -5.14256     15.39090      5.55203         0.030554      0.000258     -0.100725
     -5.14256     10.65523      5.55203         0.035254      0.006122     -0.101892
     -2.86843      8.28740      4.03093        -0.022904      0.000000      0.102440
     -2.86843      3.55174      4.03093        -0.028057     -0.003994      0.102662
     -2.86843     17.75873      4.03093        -0.029086     -0.000000      0.102294
     -2.86843     13.02307      4.03093        -0.028057      0.003994      0.102662
     -6.13373      8.28741      3.93635         0.028630     -0.000000     -0.006153
     -6.13373      3.55174      3.93635         0.007138      0.002101      0.022838
      1.87725      8.28740      3.93635         0.006261      0.000000      0.023619
     -6.13373     13.02307      3.93635         0.007138     -0.002101      0.022838
     -1.87725      5.91958      5.64661        -0.009057      0.002196     -0.023095
     -9.88824     10.65524      5.64661        -0.006170      0.003520     -0.027913
     -1.87725     15.39090      5.64661        -0.006170     -0.003520     -0.027913
     -1.87725     10.65524      5.64661        -0.009057     -0.002196     -0.023095
     -2.12824      8.28741      0.85513         0.005394      0.000000     -0.019069
     -2.12824      3.55174      0.85513         0.006309     -0.001772     -0.021681
      5.88275      8.28740      0.85513         0.009378      0.000000     -0.023542
     -2.12824     13.02307      0.85513         0.006309      0.001772     -0.021681
     -5.88275      5.91958      8.72784        -0.005843     -0.001146      0.021892
    -13.89373     10.65523      8.72784        -0.008665     -0.001209      0.024281
     -5.88275     15.39090      8.72784        -0.008665      0.001209      0.024281
     -5.88275     10.65523      8.72784        -0.005843      0.001146      0.021892
 -----------------------------------------------------------------------------------
    total drift:                                0.000011      0.000017      0.000116
```

## Frequencies at the wave vectors that the supercell holds, in THz

(0.250, 0.500, 0.500): 0.73 0.73 0.92 0.92 1.13 1.13 1.16 1.16 1.58 1.58 1.69 1.69 2.02 2.02 2.24 2.24 2.42 2.42 2.44 2.44 2.71 2.71 2.89 2.89 3.22 3.22 3.37 3.37 3.52 3.52 3.91 3.91 4.02 4.02 4.24 4.24

(0.500, 0.000, 0.000): 0.99 0.99 1.01 1.01 1.15 1.15 1.42 1.42 1.73 1.73 1.77 1.77 2.04 2.04 2.08 2.08 2.49 2.49 2.57 2.57 2.71 2.71 2.92 2.92 3.01 3.01 3.11 3.11 3.37 3.37 3.71 3.71 4.01 4.01 4.20 4.20
